# Local structure and the atoms' vibrations: PoGeO3, polymorph S49

The nominal charges in PoGeO3 are Po +2, Ge +4 and O -2.

Local structure and the atoms' vibrations of polymorph S49: near contacts, from PET-MAD's harmonic phonons
| Pair | Contacts in the primitive cell | Mean length (Å) | Static variance (Å²) | Thermal σ² at 20 K (Å²) | At 300 K | Range of lengths (Å) | Range of σ² at 300 K |
| --- | --- | --- | --- | --- | --- | --- | --- |
| Ge–O | 44 | 1.879 | 0.0044 | 0.0026 | 0.0036 | 1.739 to 2.007 | 0.0019 to 0.0076 |
| Po–O | 24 | 2.313 | 0.0250 | 0.0032 | 0.0073 | 2.046 to 2.682 | 0.0027 to 0.0164 |

The atoms' vibrations in S49, where β is the reduced partition function ratio for a nominal isotope one unit heavier than the element's mean mass
| Element | Kinetic energy at 300 K (meV) | Mean force constant (N/m) | 1000 ln β per mass unit at 300 K | At 600 K |
| --- | --- | --- | --- | --- |
| O | 53.81 | 216 | 34.20 | 9.35 |
| Ge | 45.52 | 420 | 3.54 | 0.94 |
| Po | 39.87 | 186 | not calculated | not calculated |

Limits and warnings
The motion is harmonic, so the peaks are symmetric. These values have no error bar of their own. In a shaken cell the potential's harmonic forces are 0.96 times r²SCAN+rVV10's, and σ² goes as the inverse square root of that ratio when cold and as its inverse when hot.
For these phonons DFT's structure of S49 was relaxed afresh in PET-MAD, which changed it by 1.7% in volume and up to 0.55 Å in an atom's place. The phonons are those of the result, which can differ from the search's structure too.
No separate long-range electric term is added to the phonons, so the splitting of longitudinal from transverse optical modes is missing at Γ and rough near it.
No neutron scattering length is tabulated for Po in pymatgen, so no G(r) is given for neutrons.

Potential
The potential here is PET-MAD (pet-mad-s v1.6.0), an open one that learned r²SCAN and covers these elements. It has no spin–orbit coupling, and no bar covers that. Po is given a mass of 208.98, and the heat and damage of radioactive decay are left out.

Wall time and hardware
The phonons and the pair distributions, in PET-MAD, for S49 (40 atoms in the cell): 223 s on 60 CPU cores, of which the potential used 20.
